# More states and competing phases in DFT: Co12PbO19

DFT here is VASP in r²SCAN+rVV10.

Co5O8, as DFT relaxed it:
F-43m; a 7.926, b 7.926, c 7.926, α 90.0, β 90.0, γ 90.0
Co 16e 0.873 0.373 0.127
Co 4c 0.250 0.250 0.250
O 16e 0.614 0.114 0.886
O 16e 0.140 0.360 0.640
Co has 4 or 6 O at 1.85–1.92 Å.

The relaxation of Co5O8 on the coarser k-mesh, printed by the script:
step   energy/eV  volume/Å³  force/(eV/Å)  pressure/GPa  cycles
   1  -132.12466    125.671        0.3219        -1.508      35
   2  -132.11803    123.568        0.4521         1.453      14
   3  -132.13634    124.576        0.0229        -0.135      15
   4   -132.1369    124.472        0.0035          0.14      14

VASP's OSZICAR for Co5O8, on the final 7×7×7 k-mesh:
       N       E                     dE             d eps       ncg     rms          rms(c)
DAV:   1     0.413362578490E+04    0.41336E+04   -0.60200E+04 11552   0.451E+03
DAV:   2     0.102435617864E+04   -0.31093E+04   -0.27560E+04 10736   0.154E+03
DAV:   3    -0.331679329774E+01   -0.10277E+04   -0.95601E+03 13632   0.969E+02
DAV:   4    -0.174301320357E+03   -0.17098E+03   -0.14803E+03 13664   0.494E+02
DAV:   5    -0.214815382414E+03   -0.40514E+02   -0.36383E+02 14160   0.311E+02
DAV:   6    -0.220925640600E+03   -0.61103E+01   -0.59635E+01 13976   0.131E+02    0.489E+01
DAV:   7    -0.130113062323E+03    0.90813E+02   -0.10215E+02 13088   0.327E+02    0.308E+01
DAV:   8    -0.133181390930E+03   -0.30683E+01   -0.42172E+01 14104   0.288E+02    0.599E+01
DAV:   9    -0.127298807156E+03    0.58826E+01   -0.77400E+00 13896   0.107E+02    0.303E+01
DAV:  10    -0.126097733381E+03    0.12011E+01   -0.50491E+00 12600   0.115E+02    0.966E+00
DAV:  11    -0.126547429984E+03   -0.44970E+00   -0.13218E+00 14480   0.286E+01    0.152E+01
DAV:  12    -0.127906837799E+03   -0.13594E+01   -0.20444E+00 12752   0.656E+01    0.180E+01
DAV:  13    -0.128573622512E+03   -0.66678E+00   -0.91757E-01 13648   0.332E+01    0.198E+01
DAV:  14    -0.128582447963E+03   -0.88255E-02   -0.18384E-01 14032   0.637E+00    0.202E+01
DAV:  15    -0.128636024717E+03   -0.53577E-01   -0.80243E-02 13544   0.958E+00    0.196E+01
DAV:  16    -0.128410841134E+03    0.22518E+00   -0.15450E+00 13720   0.261E+01    0.197E+01
DAV:  17    -0.127069181923E+03    0.13417E+01   -0.29011E+00 13928   0.268E+01    0.235E+01
DAV:  18    -0.127932159772E+03   -0.86298E+00   -0.44613E-01 14136   0.184E+01    0.231E+01
DAV:  19    -0.127090500066E+03    0.84166E+00   -0.49957E-01 14552   0.135E+01    0.240E+01
DAV:  20    -0.127466777335E+03   -0.37628E+00   -0.85775E-02 14232   0.655E+00    0.237E+01
DAV:  21    -0.127167022137E+03    0.29976E+00   -0.57742E-02 14696   0.711E+00    0.238E+01
DAV:  22    -0.127266656336E+03   -0.99634E-01   -0.11107E-02 14488   0.245E+00    0.235E+01
DAV:  23    -0.127462667562E+03   -0.19601E+00   -0.71686E-03 13728   0.185E+00    0.232E+01
DAV:  24    -0.127681087002E+03   -0.21842E+00   -0.19906E-02 14240   0.568E+00    0.224E+01
DAV:  25    -0.128102035178E+03   -0.42095E+00   -0.33134E-02 14504   0.539E+00    0.210E+01
DAV:  26    -0.128388849960E+03   -0.28681E+00   -0.16931E-02 14176   0.217E+00    0.204E+01
DAV:  27    -0.128601642260E+03   -0.21279E+00   -0.10224E-02 14504   0.324E+00    0.197E+01
DAV:  28    -0.128920160546E+03   -0.31852E+00   -0.34792E-02 14632   0.427E+00    0.190E+01
DAV:  29    -0.129630072690E+03   -0.70991E+00   -0.13060E-01 14120   0.704E+00    0.167E+01
DAV:  30    -0.130661625951E+03   -0.10316E+01   -0.42931E-01 14240   0.121E+01    0.131E+01
DAV:  31    -0.131072428484E+03   -0.41080E+00   -0.14202E-01 14328   0.728E+00    0.111E+01
DAV:  32    -0.131533164142E+03   -0.46074E+00   -0.19549E-01 14352   0.811E+00    0.856E+00
DAV:  33    -0.131953026774E+03   -0.41986E+00   -0.36251E-01 14192   0.115E+01    0.494E+00
DAV:  34    -0.132069071128E+03   -0.11604E+00   -0.92162E-02 14448   0.551E+00    0.337E+00
DAV:  35    -0.132152205630E+03   -0.83135E-01   -0.10893E-01 14208   0.631E+00    0.124E+00
DAV:  36    -0.132165169431E+03   -0.12964E-01   -0.48433E-02 14320   0.398E+00    0.110E-01
DAV:  37    -0.132163725036E+03    0.14444E-02   -0.60231E-03 14496   0.149E+00    0.442E-01
DAV:  38    -0.132165084190E+03   -0.13592E-02   -0.15582E-03 14440   0.840E-01    0.239E-01
DAV:  39    -0.132165486664E+03   -0.40247E-03   -0.48185E-04 14040   0.474E-01    0.133E-01
DAV:  40    -0.132165652875E+03   -0.16621E-03   -0.44099E-04 13888   0.351E-01    0.322E-02
DAV:  41    -0.132165667531E+03   -0.14656E-04   -0.38950E-05  9776   0.148E-01    0.216E-02
DAV:  42    -0.132165674948E+03   -0.74171E-05   -0.45183E-05 10480   0.127E-01    0.319E-02
DAV:  43    -0.132165677168E+03   -0.22198E-05   -0.22702E-06  5248   0.529E-02
   1 F= -.13216568E+03 E0= -.13213874E+03  d E =-.538840E-01  mag=     5.0024

Pb3O5, as DFT relaxed it:
Cmce; a 7.886, b 22.485, c 10.901, α 90.0, β 90.0, γ 90.0
Pb 8e 0.250 0.737 0.750
Pb 8e 0.250 0.582 0.250
Pb 8f 0.000 0.666 0.499
Pb 4a 0.500 0.000 0.500
Pb 8e 0.750 0.921 0.250
Pb 8f 0.000 0.674 0.993
Pb 4b 0.500 0.000 0.000
O 16g 0.277 0.655 0.625
O 16g 0.703 0.798 0.893
O 8f 0.500 0.588 0.424
O 16g 0.783 0.992 0.377
O 8f 0.000 0.924 0.895
O 8f 0.000 0.925 0.165
O 8f 0.000 0.745 0.831
Pb has 4 to 7 O at 2.07–2.74 Å (uncounted ones from 2.61).

The relaxation of Pb3O5 on the coarser k-mesh, printed by the script:
step    energy/eV  volume/Å³  force/(eV/Å)  pressure/GPa  cycles
   1  -1630.52066     985.77         0.203        -1.791      10
   2  -1630.71313    967.918        0.0276        -0.111      10
   3  -1630.71533      966.5        0.0106         0.088      10

VASP's OSZICAR for Pb3O5, on the final 3×2×2 k-mesh:
       N       E                     dE             d eps       ncg     rms          rms(c)
DAV:   1    -0.163094392797E+04   -0.16309E+04   -0.11166E+01  7700   0.196E+01    0.257E+00
DAV:   2    -0.163101534464E+04   -0.71417E-01   -0.14523E+00 10090   0.596E+00    0.156E+00
DAV:   3    -0.163101897595E+04   -0.36313E-02   -0.11796E-01 10200   0.174E+00    0.504E-01
DAV:   4    -0.163102031149E+04   -0.13355E-02   -0.22127E-02  9600   0.118E+00    0.163E-01
DAV:   5    -0.163102035079E+04   -0.39293E-04   -0.21139E-03 10750   0.346E-01    0.644E-02
DAV:   6    -0.163102035219E+04   -0.14040E-05   -0.40925E-04 10130   0.138E-01    0.304E-02
DAV:   7    -0.163102035057E+04    0.16227E-05   -0.75739E-05  5930   0.444E-02
   1 F= -.16310204E+04 E0= -.16310204E+04  d E =-.233848E-41

Further known sources of error: an incomplete relaxation.
